# Inelastic neutron scattering: Al3Co2Cu9B2P2Cl36, polymorph S186

The nominal charges in Al3Co2Cu9B2P2Cl36 are Al +3, Co +3, Cu +1, B +3, P +3 and Cl -1.

Inelastic neutron scattering of polymorph S186: peaks of a powder's coherent one-phonon spectrum at 20 K, from the learned potential's phonons, averaged over Q from 2 to 10 1/Å
A peak is a bin, 1.26 meV wide, that stands over three combined standard errors above the dip between it and any higher one. The search starts after the first bin that lies wholly above 0.1 THz, and at most the ten highest are listed.
| Energy (meV) | THz | S (fm² per meV and atom) | Standard error of S over ten batches of directions |
| --- | --- | --- | --- |
| 4.4 | 1.07 | 1.0165 | ±0.0096 |
| 14.5 | 3.51 | 0.2471 | ±0.0026 |
| 22.1 | 5.33 | 0.1804 | ±0.0012 |
| 25.8 | 6.25 | 0.1134 | ±0.0015 |
| 28.4 | 6.86 | 0.0914 | ±0.0016 |
| 32.1 | 7.77 | 0.1378 | ±0.0012 |
| 34.7 | 8.38 | 0.0841 | ±0.0010 |
| 37.2 | 8.99 | 0.0495 | ±0.0006 |
| 39.7 | 9.60 | 0.0409 | ±0.0005 |
| 43.5 | 10.52 | 0.0549 | ±0.0008 |

Limits and warnings
The bars cover the sampling alone. Incoherent scattering, absorption, scattering by several phonons and the modes' widths are left out, as is which Q and E an instrument can reach.
For these phonons DFT's structure of S186 was relaxed afresh in the learned potential, which changed it by 3.9% in volume and up to 0.58 Å in an atom's place. The phonons are those of the result, which can differ from the search's structure too.
With the force constants interpolated between the supercell's own wave vectors, S186 has imaginary modes down to 0.08i THz, which are left out of any sum that meets them. At q = (−1/13, 1/13, 1/13) in the conventional cell's reciprocal axes, interpolation gives 0.08i THz, and a supercell that holds that wave vector gives 0.18 THz. So that mode is an artefact of the interpolation.
In S186 53% of the rms force at 600 K isn't harmonic, so its values at that temperature and above are rough.
For Cu in S186 57% of the rms force isn't harmonic at 300 K, so that element's motion is rough from there.
No separate long-range electric term is added to the phonons, so the splitting of longitudinal from transverse optical modes is missing at Γ and rough near it.
Neutrons are strongly absorbed by natural B, and that absorption is left out.
The potential has no spins, and magnetic scattering is left out.

Wall time and hardware
The phonons, the pair distributions and the neutron spectra together, in the learned potential, for S186 (54 atoms in the cell): 29 s on one H100 and 20 CPU cores, both shared with up to five other calculations.
